# A search for the full decomposition for F1-1: V2Fe5Te2S8

Its self-consistent runs, the preliminary ones and those for corrections included. Energies and band edges depend on the cutoff and k-points, and different programs and functionals share no zero
| Program | Functional | Cutoff (eV) | Cell | Å³/atom | k-points | Energy (eV) | Pressure (GPa) | Largest force (eV/Å) |
| --- | --- | --- | --- | --- | --- | --- | --- | --- |
| VASP | r2scan+rvv10 (spin) | 500 | Fe6S8 | 16.269 | 4 | −158.91670 |  | 0.9313 |
| VASP | r2scan+rvv10 (spin) | 600 | Fe6S8 | 15.592 | 8 | −159.92249 | −0.213 | 0.0031 |
| VASP | r2scan+rvv10 | 500 | Fe6S8 | 15.592 | 10 | −156.68921 |  | 0.6202 |
| VASP | r2scan+rvv10 (spin) | 500 | Fe6S8 | 15.592 | 10 | −159.51996 |  | 0.0082 |
| VASP | r2scan+rvv10 (spin) | 500 | Fe6S8 | 15.592 | 10 | −160.17467 |  | 1.4764 |
| VASP | r2scan+rvv10 (spin) | 500 | Fe6S8 | 15.592 | 18 | −159.67316 |  | 0.8451 |
| VASP | r2scan+rvv10 (spin) | 500 | Fe6S8 | 17.793 | 10 | −158.78542 |  | 0.7354 |
| VASP | r2scan+rvv10 (spin) | 500 | Fe6S8 | 17.793 | 18 | −160.02282 |  | 1.1803 |
| VASP | r2scan+rvv10 (spin) | 500 | Fe6S8 | 17.793 | 10 | −160.78484 |  | 1.4932 |
| VASP | r2scan+rvv10 (spin) | 600 | Fe6S8 | 17.087 | 8 | −161.89169 | −0.050 | 0.0349 |
| VASP | r2scan+rvv10 (spin) | 600 | Fe6S8 | 17.512 | 6 | −161.05106 | −0.081 | 0.0157 |
| VASP | r2scan+rvv10 (spin) | 600 | Fe6S8 | 17.087 | 16 | −161.87799 | −0.087 | 0.0466 |
| VASP | r2scan+rvv10 (spin) | 500 | Fe6S8 | 17.087 | 10 | −158.84342 |  | 0.7031 |
| VASP | r2scan+rvv10 (spin) | 500 | Fe6S8 | 17.087 | 18 | −160.27618 |  | 0.5996 |
| VASP | r2scan+rvv10 (spin) | 500 | Fe6S8 | 17.087 | 10 | −161.47447 |  | 0.0453 |
| VASP | r2scan+rvv10 (spin) | 500 | Fe2S2 | 16.540 | 15 | −47.19116 |  | 0.0726 |
| VASP | r2scan+rvv10 | 600 | Fe2S2 | 15.735 | 20 | −47.35589 | −0.056 | 0.0219 |
| VASP | r2scan+rvv10 (spin) | 500 | Fe2S2 | 15.735 | 50 | −47.21983 |  | 0.0350 |
| VASP | r2scan+rvv10 | 500 | Fe2S2 | 15.735 | 50 | −47.21983 |  | 0.0337 |
| VASP | r2scan+rvv10 (spin) | 500 | Fe2S2 | 15.735 | 50 | −47.40445 |  | 1.5891 |
| VASP | r2scan+rvv10 (spin) | 500 | Fe4S4 | 15.735 | 30 | −94.43985 |  | 0.0347 |
| VASP | r2scan+rvv10 (spin) | 500 | Fe4S4 | 15.735 | 40 | −95.10844 |  | 1.6238 |
| VASP | r2scan+rvv10 | 500 | Fe2S2 | 15.735 | 54 | −47.21665 |  | 0.0380 |
| VASP | r2scan+rvv10 (spin) | 500 | Fe4S4 | 15.735 | 30 | −94.81575 |  | 1.5783 |
| VASP | r2scan+rvv10 (spin) | 500 | Fe4S4 | 15.735 | 45 | −95.12417 |  | 1.6124 |
| VASP | r2scan+rvv10 (spin) | 500 | Fe8S8 | 15.735 | 27 | −190.23337 |  | 1.6284 |
| VASP | r2scan+rvv10 (spin) | 500 | Fe4S4 | 15.735 | 78 | −94.49008 |  | 1.6600 |
| VASP | r2scan+rvv10 | 500 | Fe2S2 | 15.735 | 63 | −47.21607 |  | 0.0411 |
| VASP | r2scan+rvv10 (spin) | 500 | Fe4S4 | 15.735 | 82 | −94.48104 |  | 1.6890 |
| VASP | r2scan+rvv10 | 500 | Fe2S2 | 15.735 | 65 | −47.21327 |  | 0.0480 |
| VASP | r2scan+rvv10 (spin) | 500 | Fe2S2 | 17.956 | 48 | −47.05715 |  | 1.8665 |
| VASP | r2scan+rvv10 (spin) | 500 | Fe2S2 | 17.956 | 48 | −47.71382 |  | 0.4787 |
| VASP | r2scan+rvv10 (spin) | 500 | Fe4S4 | 17.956 | 30 | −94.11042 |  | 1.8939 |
| VASP | r2scan+rvv10 (spin) | 500 | Fe2S2 | 17.956 | 50 | −47.05807 |  | 1.8288 |
| VASP | r2scan+rvv10 (spin) | 600 | Fe4S4 | 18.279 | 18 | −96.54855 | 0.004 | 0.0096 |
| VASP | r2scan+rvv10 (spin) | 600 | Fe4S4 | 18.279 | 11 | −96.54821 | 0.003 | 0.0034 |
| VASP | r2scan+rvv10 (spin) | 600 | Fe8S8 | 18.603 | 12 | −193.07725 | −0.002 | 0.0049 |
| VASP | r2scan+rvv10 (spin) | 600 | Fe8S8 | 18.410 | 8 | −193.07425 | −0.035 | 0.0027 |
| VASP | r2scan+rvv10 (spin) | 600 | Fe4S4 | 19.238 | 12 | −95.10505 | 0.019 | 0.0152 |
| VASP | r2scan+rvv10 (spin) | 600 | Fe2S2 | 19.301 | 18 | −47.54560 | −0.026 | 0.0068 |
| VASP | r2scan+rvv10 (spin) | 600 | Fe4S4 | 18.279 | 33 | −96.54934 | 0.181 | 0.0046 |
| VASP | r2scan+rvv10 (spin) | 600 | Fe8S8 | 18.410 | 21 | −193.08060 | 0.380 | 0.0046 |
| VASP | r2scan+rvv10 (spin) | 600 | Fe2S2 | 19.301 | 144 | −47.54356 | 0.067 | 0.0083 |
| VASP | r2scan+rvv10 (spin) | 500 | Fe2S2 | 16.540 | 50 | −47.19962 |  | 0.1126 |
| VASP | r2scan+rvv10 (spin) | 500 | Fe2S2 | 16.540 | 50 | −47.38967 |  | 1.6910 |
| VASP | r2scan+rvv10 (spin) | 500 | Fe4S4 | 16.540 | 30 | −94.40617 |  | 0.1336 |
| VASP | r2scan+rvv10 (spin) | 500 | Fe2S2 | 16.540 | 50 | −47.20304 |  | 0.1330 |
| VASP | r2scan+rvv10 (spin) | 500 | Fe2S2 | 18.292 | 48 | −47.27648 |  | 1.1820 |
| VASP | r2scan+rvv10 (spin) | 500 | Fe2S2 | 18.292 | 48 | −47.50644 |  | 0.3012 |
| VASP | r2scan+rvv10 (spin) | 500 | Fe4S4 | 18.292 | 30 | −94.54496 |  | 1.2073 |
| VASP | r2scan+rvv10 (spin) | 500 | Fe2S2 | 18.292 | 50 | −47.27543 |  | 1.1453 |
| VASP | r2scan+rvv10 (spin) | 500 | Fe4S4 | 18.292 | 40 | −96.24207 |  | 0.0171 |
| VASP | r2scan+rvv10 (spin) | 500 | Fe2S2 | 18.292 | 54 | −47.27430 |  | 1.1670 |
| VASP | r2scan+rvv10 (spin) | 500 | Fe4S4 | 18.292 | 48 | −96.22469 |  | 0.0304 |
| VASP | r2scan+rvv10 (spin) | 500 | V3S4 | 15.619 | 18 | −87.43169 |  | 0.1229 |
| VASP | r2scan+rvv10 (spin) | 600 | V3S4 | 15.398 | 28 | −87.49429 | 0.214 | 0.0212 |
| VASP | r2scan+rvv10 | 500 | V3S4 | 15.398 | 72 | −86.66699 |  | 0.4260 |
| VASP | r2scan+rvv10 (spin) | 500 | V3S4 | 15.398 | 72 | −87.43700 |  | 0.0322 |
| VASP | r2scan+rvv10 (spin) | 500 | V3S4 | 15.398 | 72 | −87.43701 |  | 0.0338 |
| VASP | r2scan+rvv10 (spin) | 500 | V3S4 | 15.398 | 72 | −87.57552 |  | 1.1070 |
| VASP | r2scan+rvv10 (spin) | 500 | V6S8 | 15.398 | 76 | −174.94963 |  | 1.0558 |
| VASP | r2scan+rvv10 (spin) | 500 | V3S4 | 15.398 | 86 | −87.43517 |  | 0.0458 |
| VASP | r2scan+rvv10 (spin) | 500 | V6S8 | 15.398 | 39 | −175.02250 |  | 0.9478 |
| VASP | r2scan+rvv10 (spin) | 500 | V3S4 | 15.398 | 69 | −87.43676 |  | 0.0250 |
| VASP | r2scan+rvv10 (spin) | 500 | V6S8 | 15.398 | 39 | −175.12804 |  | 0.9928 |
| VASP | r2scan+rvv10 (spin) | 500 | V6S8 | 15.398 | 39 | −175.00931 |  | 0.9322 |
| VASP | r2scan+rvv10 (spin) | 500 | V3S4 | 15.398 | 72 | −87.43658 |  | 0.0267 |
| VASP | r2scan+rvv10 (spin) | 500 | V6S8 | 15.398 | 39 | −175.19979 |  | 1.0973 |
| VASP | r2scan+rvv10 (spin) | 600 | V6S8 | 16.236 | 17 | −175.80263 | −0.069 | 0.0398 |
| VASP | r2scan+rvv10 (spin) | 600 | V3S4 | 16.229 | 28 | −87.86032 | 0.015 | 0.0074 |
| VASP | r2scan+rvv10 (spin) | 600 | V6S8 | 16.236 | 64 | −175.79962 | 0.059 | 0.0532 |
| VASP | r2scan+rvv10 (spin) | 600 | V3S4 | 16.229 | 128 | −87.85828 | 0.017 | 0.0144 |
| VASP | r2scan+rvv10 (spin) | 500 | V3S4 | 16.236 | 72 | −87.49651 |  | 0.4027 |
| VASP | r2scan+rvv10 (spin) | 500 | V3S4 | 16.236 | 72 | −87.65059 |  | 0.2638 |
| VASP | r2scan+rvv10 (spin) | 500 | V6S8 | 16.236 | 61 | −175.90091 |  | 0.1601 |
| VASP | r2scan+rvv10 (spin) | 500 | V3S4 | 16.236 | 72 | −87.49583 |  | 0.4192 |
| VASP | r2scan+rvv10 (spin) | 500 | V6S8 | 16.236 | 39 | −175.70222 |  | 0.0556 |
| VASP | r2scan+rvv10 (spin) | 500 | V3S4 | 16.236 | 72 | −87.49751 |  | 0.4132 |
| VASP | r2scan+rvv10 (spin) | 500 | V6S8 | 16.236 | 61 | −175.67522 |  | 0.2681 |
| VASP | r2scan+rvv10 (spin) | 500 | V6S8 | 16.236 | 39 | −175.46253 |  | 0.2250 |
| VASP | r2scan+rvv10 (spin) | 500 | V3S4 | 16.236 | 69 | −87.45611 |  | 0.1293 |
| VASP | r2scan+rvv10 (spin) | 600 | V6S8 | 16.410 | 26 | −176.06628 | −0.019 | 0.0154 |
| VASP | r2scan+rvv10 (spin) | 600 | V6S8 | 16.410 | 61 | −176.06334 | 0.084 | 0.0100 |
| VASP | r2scan+rvv10 (spin) | 600 | V6S8 | 16.410 | 112 | −176.06371 | 0.087 | 0.0105 |
| VASP | r2scan+rvv10 (spin) | 500 | V2Te2 | 23.556 | 10 | −84.27192 |  | 0.0000 |
| VASP | r2scan+rvv10 (spin) | 600 | V2Te2 | 23.493 | 18 | −84.31591 | −0.009 | 0.0000 |
| VASP | r2scan+rvv10 (spin) | 600 | V2Te2 | 23.493 | 40 | −84.31702 | 0.017 | 0.0000 |
| VASP | r2scan+rvv10 | 500 | V2Te2 | 23.493 | 30 | −81.39481 |  | 0.0000 |
| VASP | r2scan+rvv10 (spin) | 500 | V2Te2 | 23.493 | 30 | −84.28178 |  | 0.0000 |
| VASP | r2scan+rvv10 (spin) | 500 | V2Te2 | 23.493 | 30 | −84.50970 |  | 0.0000 |
| VASP | r2scan+rvv10 (spin) | 500 | V4Te4 | 23.493 | 55 | −168.88552 |  | 0.3989 |
| VASP | r2scan+rvv10 (spin) | 500 | V2Te2 | 23.493 | 50 | −84.28187 |  | 0.0000 |
| VASP | r2scan+rvv10 (spin) | 500 | V4Te4 | 23.493 | 39 | −168.61693 |  | 0.0421 |
| VASP | r2scan+rvv10 (spin) | 500 | V4Te4 | 23.493 | 39 | −169.10790 |  | 0.0798 |
| VASP | r2scan+rvv10 (spin) | 500 | V8Te8 | 23.493 | 24 | −338.21201 |  | 0.1462 |
| VASP | r2scan+rvv10 (spin) | 600 | V4Te4 | 22.785 | 9 | −169.22504 | 0.009 | 0.0031 |
| VASP | r2scan+rvv10 (spin) | 600 | V4Te4 | 22.824 | 10 | −169.20766 | −0.028 | 0.0037 |
| VASP | r2scan+rvv10 (spin) | 600 | V2Te2 | 22.682 | 10 | −84.63208 | −0.009 | 0.0000 |
| VASP | r2scan+rvv10 (spin) | 600 | V2Te2 | 22.720 | 10 | −84.63207 | −0.019 | 0.0000 |
| VASP | r2scan+rvv10 (spin) | 600 | V4Te4 | 22.824 | 39 | −169.24866 | −0.120 | 0.0049 |
| VASP | r2scan+rvv10 (spin) | 600 | V2Te2 | 22.720 | 30 | −84.63516 | −0.102 | 0.0000 |
| VASP | r2scan+rvv10 (spin) | 500 | V2Te2 | 23.556 | 30 | −84.28140 |  | 0.0000 |
| VASP | r2scan+rvv10 (spin) | 500 | V2Te2 | 23.556 | 30 | −84.51263 |  | 0.0000 |
| VASP | r2scan+rvv10 (spin) | 500 | V4Te4 | 23.556 | 55 | −168.88085 |  | 0.4007 |
| VASP | r2scan+rvv10 (spin) | 500 | V2Te2 | 23.556 | 50 | −84.28149 |  | 0.0000 |
| VASP | r2scan+rvv10 (spin) | 600 | V2Te2 | 22.691 | 10 | −84.63218 | −0.008 | 0.0000 |
| VASP | r2scan+rvv10 (spin) | 600 | V2Te2 | 22.714 | 10 | −84.63209 | −0.011 | 0.0000 |
| VASP | r2scan+rvv10 (spin) | 500 | V2Te2 | 22.720 | 40 | −84.16309 |  | 0.0000 |
| VASP | r2scan+rvv10 (spin) | 500 | V2Te2 | 22.720 | 40 | −84.59964 |  | 0.0000 |
| VASP | r2scan+rvv10 (spin) | 500 | V4Te4 | 22.720 | 55 | −168.71292 |  | 0.6544 |
| VASP | r2scan+rvv10 (spin) | 500 | V2Te2 | 22.720 | 50 | −84.16402 |  | 0.0000 |
| VASP | r2scan+rvv10 (spin) | 500 | V4Te4 | 22.720 | 52 | −169.09485 |  | 0.0697 |
| VASP | r2scan+rvv10 (spin) | 500 | V4Te4 | 23.431 | 10 | −168.51701 |  | 0.0761 |
| VASP | r2scan+rvv10 (spin) | 600 | V4Te4 | 23.455 | 16 | −168.63292 | 0.029 | 0.0053 |
| VASP | r2scan+rvv10 | 500 | V4Te4 | 23.455 | 36 | −162.81649 |  | 0.0074 |
| VASP | r2scan+rvv10 (spin) | 500 | V4Te4 | 23.455 | 36 | −168.56331 |  | 0.0057 |
| VASP | r2scan+rvv10 (spin) | 500 | V4Te4 | 23.455 | 36 | −169.11344 |  | 0.0779 |
| VASP | r2scan+rvv10 (spin) | 500 | V4Te4 | 23.455 | 36 | −168.61984 |  | 0.0391 |
| VASP | r2scan+rvv10 (spin) | 500 | V4Te4 | 23.455 | 36 | −169.02135 |  | 0.0052 |
| VASP | r2scan+rvv10 (spin) | 500 | V8Te8 | 23.455 | 26 | −338.22061 |  | 0.0817 |
| VASP | r2scan+rvv10 (spin) | 500 | V4Te4 | 23.455 | 36 | −168.56312 |  | 0.0059 |
| VASP | r2scan+rvv10 (spin) | 500 | V8Te8 | 23.455 | 37 | −337.77161 |  | 0.3866 |
| VASP | r2scan+rvv10 (spin) | 500 | V4Te4 | 23.455 | 40 | −168.56299 |  | 0.0058 |
| VASP | r2scan+rvv10 (spin) | 500 | V8Te8 | 23.455 | 22 | −337.78013 |  | 0.4062 |
| VASP | r2scan+rvv10 (spin) | 500 | V8Te8 | 23.455 | 30 | −337.74201 |  | 0.3892 |
| VASP | r2scan+rvv10 (spin) | 500 | V4Te4 | 23.455 | 39 | −168.56327 |  | 0.0055 |
| VASP | r2scan+rvv10 (spin) | 600 | V4Te4 | 22.799 | 9 | −169.22520 | −0.002 | 0.0121 |
| VASP | r2scan+rvv10 (spin) | 600 | V4Te4 | 22.827 | 10 | −169.20763 | −0.032 | 0.0070 |
| VASP | r2scan+rvv10 (spin) | 600 | V4Te4 | 22.716 | 10 | −169.22290 | 0.005 | 0.0027 |
| VASP | r2scan+rvv10 (spin) | 600 | V4Te4 | 22.686 | 12 | −169.26573 | −0.055 | 0.0051 |
| VASP | r2scan+rvv10 (spin) | 600 | V4Te4 | 22.827 | 30 | −169.24834 | −0.135 | 0.0077 |
| VASP | r2scan+rvv10 (spin) | 600 | V4Te4 | 22.686 | 30 | −169.27104 | −0.041 | 0.0051 |
| VASP | r2scan+rvv10 (spin) | 500 | V4Te4 | 22.686 | 36 | −168.31494 |  | 0.0041 |
| VASP | r2scan+rvv10 (spin) | 500 | V4Te4 | 22.686 | 36 | −169.19874 |  | 0.0053 |
| VASP | r2scan+rvv10 (spin) | 500 | V4Te4 | 22.686 | 36 | −168.23062 |  | 0.0573 |
| VASP | r2scan+rvv10 (spin) | 500 | V4Te4 | 22.686 | 36 | −169.08847 |  | 0.0678 |
| VASP | r2scan+rvv10 (spin) | 500 | V8Te8 | 22.686 | 26 | −338.17933 |  | 0.0695 |
| VASP | r2scan+rvv10 (spin) | 500 | V4Te4 | 22.686 | 36 | −168.30569 |  | 0.0042 |
